# Phonons of F1-1 in DFT: FeCuNiO3

Calculated with VASP (r²SCAN+rVV10) and phonopy.

## The displacements

| Run | Atom | Displacement (Å) | Energy above the undisplaced cell (meV) | Restoring force over displacement (eV/Å²) | Electronic steps |
| --- | --- | --- | --- | --- | --- |
| 1 | O 1 | 0.0130 0.0152 0.0000 | 2.08 | 8.402 | 32 |
| 2 | O 1 | −0.0021 0.0000 0.0199 | 1.87 | 9.489 | 31 |
| 3 | O 5 | 0.0130 0.0152 0.0000 | 2.75 | 11.220 | 31 |
| 4 | O 5 | −0.0021 0.0000 0.0199 | 4.33 | 20.735 | 32 |
| 5 | O 9 | 0.0130 0.0152 0.0000 | 2.71 | 11.690 | 33 |
| 6 | O 9 | −0.0021 0.0000 0.0199 | 4.03 | 21.532 | 34 |
| 7 | O 13 | 0.0130 0.0152 0.0000 | 2.09 | 8.230 | 34 |
| 8 | O 13 | −0.0021 0.0000 0.0199 | 1.89 | 9.757 | 32 |
| 9 | O 17 | 0.0130 0.0152 0.0000 | 2.37 | 9.617 | 31 |
| 10 | O 17 | −0.0021 0.0000 0.0199 | 4.87 | 23.286 | 32 |
| 11 | O 21 | 0.0130 0.0152 0.0000 | 2.20 | 9.225 | 32 |
| 12 | O 21 | −0.0021 0.0000 0.0199 | 3.92 | 21.481 | 31 |
| 13 | Fe 49 | 0.0130 0.0152 0.0000 | 3.44 | 14.850 | 33 |
| 14 | Fe 49 | −0.0021 0.0000 0.0199 | 2.11 | 10.262 | 28 |
| 15 | Fe 57 | 0.0130 0.0152 0.0000 | 3.21 | 15.645 | 33 |
| 16 | Fe 57 | −0.0021 0.0000 0.0199 | 1.84 | 9.324 | 31 |
| 17 | Ni 65 | 0.0130 0.0152 0.0000 | 2.53 | 11.386 | 29 |
| 18 | Ni 65 | −0.0021 0.0000 0.0199 | 2.10 | 10.607 | 31 |
| 19 | Ni 69 | 0.0130 0.0152 0.0000 | 2.98 | 13.048 | 29 |
| 20 | Ni 69 | −0.0021 0.0000 0.0199 | 1.85 | 11.549 | 28 |
| 21 | Cu 81 | 0.0130 0.0152 0.0000 | 0.81 | 2.048 | 33 |
| 22 | Cu 81 | −0.0021 0.0000 0.0199 | 5.28 | 28.808 | 32 |
| 23 | Cu 85 | 0.0130 0.0152 0.0000 | 0.83 | 2.354 | 33 |
| 24 | Cu 85 | −0.0021 0.0000 0.0199 | 5.95 | 28.673 | 32 |
| 25 | O 1 | −0.0130 −0.0152 −0.0000 | 2.22 | 8.509 | 32 |
| 26 | O 1 | 0.0021 0.0000 −0.0199 | 1.92 | 9.492 | 31 |
| 27 | O 5 | −0.0130 −0.0152 −0.0000 | 2.73 | 11.693 | 31 |
| 28 | O 5 | 0.0021 0.0000 −0.0199 | 4.24 | 22.211 | 32 |
| 29 | O 9 | −0.0130 −0.0152 −0.0000 | 2.80 | 11.262 | 32 |
| 30 | O 9 | 0.0021 0.0000 −0.0199 | 4.28 | 20.091 | 31 |
| 31 | O 13 | −0.0130 −0.0152 −0.0000 | 2.14 | 8.169 | 29 |
| 32 | O 13 | 0.0021 0.0000 −0.0199 | 1.97 | 9.666 | 31 |
| 33 | O 17 | −0.0130 −0.0152 −0.0000 | 2.34 | 9.306 | 28 |
| 34 | O 17 | 0.0021 0.0000 −0.0199 | 4.12 | 21.696 | 31 |
| 35 | O 21 | −0.0130 −0.0152 −0.0000 | 2.46 | 9.549 | 32 |
| 36 | O 21 | 0.0021 0.0000 −0.0199 | 4.88 | 22.653 | 33 |
| 37 | Fe 49 | −0.0130 −0.0152 −0.0000 | 3.35 | 14.287 | 32 |
| 38 | Fe 49 | 0.0021 0.0000 −0.0199 | 1.71 | 9.117 | 30 |
| 39 | Fe 57 | −0.0130 −0.0152 −0.0000 | 3.76 | 15.692 | 32 |
| 40 | Fe 57 | 0.0021 0.0000 −0.0199 | 1.68 | 8.519 | 29 |
| 41 | Ni 65 | −0.0130 −0.0152 −0.0000 | 2.89 | 11.492 | 30 |
| 42 | Ni 65 | 0.0021 0.0000 −0.0199 | 2.05 | 10.783 | 28 |
| 43 | Ni 69 | −0.0130 −0.0152 −0.0000 | 3.13 | 13.280 | 32 |
| 44 | Ni 69 | 0.0021 0.0000 −0.0199 | 2.56 | 9.933 | 30 |
| 45 | Cu 81 | −0.0130 −0.0152 −0.0000 | 0.92 | 1.964 | 28 |
| 46 | Cu 81 | 0.0021 0.0000 −0.0199 | 6.36 | 28.768 | 31 |
| 47 | Cu 85 | −0.0130 −0.0152 −0.0000 | 1.01 | 2.214 | 33 |
| 48 | Cu 85 | 0.0021 0.0000 −0.0199 | 5.03 | 26.750 | 31 |

## The run that the report quotes

```
DAV:  26    -0.100315921172E+04   -0.35942E-04   -0.38827E-04 13440   0.139E-01    0.564E-02
DAV:  27    -0.100315921745E+04   -0.57330E-05   -0.74977E-05 10808   0.714E-02    0.409E-02
DAV:  28    -0.100315920912E+04    0.83324E-05   -0.50487E-06  6200   0.766E-02    0.299E-02
DAV:  29    -0.100315921209E+04   -0.29753E-05   -0.26136E-05  9200   0.638E-02    0.164E-02
DAV:  30    -0.100315922161E+04   -0.95163E-05   -0.19217E-05  8256   0.361E-02    0.109E-02
DAV:  31    -0.100315922836E+04   -0.67489E-05   -0.53366E-06  5600   0.380E-02    0.637E-03
DAV:  32    -0.100315922957E+04   -0.12124E-05   -0.33634E-06  5296   0.205E-02
   1 F= -.10031592E+04 E0= -.10031592E+04  d E =-.952092E-11  mag=   112.0002
```

```
  FREE ENERGIE OF THE ION-ELECTRON SYSTEM (eV)
  ---------------------------------------------------
  free  energy   TOTEN  =     -1003.15922957 eV

  energy  without entropy=    -1003.15922957  energy(sigma->0) =    -1003.15922957
 POSITION                                       TOTAL-FORCE (eV/Angst)
 -----------------------------------------------------------------------------------
      1.25505      5.25274      6.95561        -0.000661     -0.002387     -0.005411
     -3.90655      8.25430      6.94846        -0.000661      0.002387     -0.005411
     -3.90655      5.25274      6.94846        -0.000730      0.000097     -0.002737
      1.25505      8.25430      6.95561        -0.000730     -0.000097     -0.002737
      0.41882      3.75196      4.69063        -0.003824      0.000000      0.247709
     -4.74277      6.75352      4.68348        -0.001339     -0.000807     -0.012078
      0.41882      9.75508      4.69063        -0.002227     -0.000000     -0.012750
      0.41882      6.75352      4.69063        -0.001339      0.000807     -0.012078
      0.40458      3.75196     11.54443         0.008737     -0.000000      0.018494
     -4.75702      6.75352     11.53727         0.008723     -0.000126      0.018350
      0.40458      9.75508     11.54443         0.008819     -0.000000      0.018388
      0.40458      6.75352     11.54443         0.008723      0.000126      0.018350
     -0.46817      5.25274      9.31293        -0.002266     -0.000089      0.007945
     -0.46817      2.25117      9.31293        -0.002266      0.000089      0.007945
     -0.46817     11.25587      9.31293        -0.002462     -0.000030      0.008077
     -0.46817      8.25430      9.31293        -0.002462      0.000030      0.008077
      0.43672      3.75196      1.04793        -0.001090     -0.000000      0.219205
      0.43672      0.75039      1.04793         0.000797     -0.001170     -0.008847
      0.43672      9.75508      1.04793         0.000062      0.000000     -0.010396
      0.43672      6.75352      1.04793         0.000797      0.001170     -0.008847
      0.42340      3.75196     15.18702         0.009779     -0.000000      0.015531
     -4.73820      6.75352     15.17986         0.008102     -0.000829      0.018208
     -4.73820      3.75196     15.17986         0.006572      0.000000      0.017907
      0.42340      6.75352     15.18702         0.008102      0.000829      0.018208
     -1.26309      9.75508      6.93105         0.001050     -0.000000     -0.009154
     -1.26309      6.75352      6.93105         0.002604      0.000015     -0.008529
     -1.26309      3.75196      6.93105         0.003780     -0.000000     -0.010120
     -1.26309      0.75039      6.93105         0.002604     -0.000015     -0.008529
      2.17529      3.75195      9.29552         0.000502     -0.000000      0.001940
     -2.98631      6.75352      9.28837         0.000368      0.000132      0.002153
     -2.98631      3.75196      9.28837         0.000378     -0.000000      0.002274
      2.17529      6.75352      9.29552         0.000368     -0.000132      0.002153
      3.02575      5.25274      4.70671        -0.010470     -0.001132     -0.017377
     -2.13584      8.25430      4.69955        -0.010470      0.001132     -0.017377
     -2.13584      5.25274      4.69955        -0.008798     -0.000754     -0.017007
     -2.13584      2.25117      4.69955        -0.008798      0.000754     -0.017007
      3.01151      5.25274     11.56050         0.002079     -0.000087      0.013095
     -2.15009      8.25430     11.55334         0.002079      0.000087      0.013095
     -2.15009      5.25274     11.55334         0.001914     -0.000024      0.013045
     -2.15009      2.25117     11.55334         0.001914      0.000024      0.013045
      3.00693      5.25274      1.06412        -0.007149      0.001033     -0.015797
     -2.15466      8.25430      1.05696        -0.007149     -0.001033     -0.015797
     -2.15466      5.25274      1.05696        -0.009347      0.000268     -0.016403
      3.00693      8.25430      1.06412        -0.009347     -0.000268     -0.016403
     -2.16798     11.25587     15.19605        -0.000203     -0.000138      0.011116
     -2.16798      8.25430     15.19605        -0.000203      0.000138      0.011116
     -2.16798      5.25274     15.19605        -0.001157      0.001954      0.008042
     -2.16798      2.25117     15.19605        -0.001157     -0.001954      0.008042
     -0.43633      5.25274      5.62266        -0.005794      0.014224      0.018669
     -0.43633      2.25117      5.62266        -0.005794     -0.014224      0.018669
     -0.43633     11.25587      5.62266         0.004642      0.000407      0.007089
     -0.43633      8.25430      5.62266         0.004642     -0.000407      0.007089
     -1.29493      9.75508     10.62132        -0.003084      0.000000     -0.005379
     -1.29493      6.75352     10.62132        -0.003150      0.000061     -0.005298
     -1.29493      3.75196     10.62132        -0.003347      0.000000     -0.005347
     -1.29493      0.75039     10.62132        -0.003150     -0.000061     -0.005298
     -0.44009      5.25274     16.23555         0.012641     -0.013863      0.015024
     -0.44009      2.25117     16.23555         0.012641      0.013863      0.015024
     -5.60168      5.25274     16.22839         0.021159      0.000497      0.002318
     -0.44009      8.25430     16.23555         0.021159     -0.000497      0.002318
     -1.29117      9.75508      0.00843        -0.021869     -0.000000     -0.001607
     -1.29117      6.75352      0.00843        -0.020320     -0.001043     -0.001391
     -1.29117      3.75196      0.00843        -0.004443     -0.000000      0.010492
      3.87042      6.75352      0.01559        -0.020320      0.001043     -0.001391
      0.43544      3.75196      8.13486         0.013046      0.000000      0.001659
     -4.72616      6.75352      8.12770         0.013115     -0.000475      0.001038
      0.43544      9.75508      8.13486         0.013616     -0.000000      0.000975
      0.43544      6.75352      8.13486         0.013115      0.000475      0.001038
      2.15711      3.75196      5.68957         0.015248      0.000000      0.035143
     -3.00449      6.75352      5.68241         0.003996     -0.001152      0.026204
     -3.00449      3.75196      5.68241         0.002374     -0.000000      0.025788
      2.15711      6.75352      5.68957         0.003996      0.001152      0.026204
      1.27323      5.25274     10.56157        -0.003567      0.000071     -0.024466
     -3.88837      8.25430     10.55441        -0.003567     -0.000071     -0.024466
     -3.88837      5.25274     10.55441        -0.003535     -0.000125     -0.024488
      1.27323      8.25430     10.56157        -0.003535      0.000125     -0.024488
      2.99489      5.25274      8.11628        -0.012929      0.000039      0.001017
     -2.16670      8.25430      8.10912        -0.012929     -0.000039      0.001017
     -2.16670      5.25274      8.10912        -0.013505      0.000140      0.000632
     -2.16670      2.25117      8.10912        -0.013505     -0.000140      0.000632
      0.44468      3.75196      2.88474         0.014503      0.000000     -0.552577
     -4.71479      6.75352      2.85770         0.004440     -0.000106      0.024340
      0.44680      9.75508      2.86486         0.004628      0.000000      0.026004
      0.44680      6.75352      2.86486         0.004440      0.000106      0.024340
      0.43225      3.75196     13.36533         0.007988     -0.000000     -0.011906
     -4.72935      6.75352     13.35817         0.007939     -0.000052     -0.012187
      0.43225      9.75508     13.36533         0.007900      0.000000     -0.012179
      0.43225      6.75352     13.36533         0.007939      0.000052     -0.012187
      2.99808      5.25274      2.88581        -0.007778      0.000128      0.010650
     -2.16351      8.25430      2.87865        -0.007778     -0.000128      0.010650
     -2.16351      5.25274      2.87865        -0.007544     -0.000075      0.011008
     -2.16351      2.25117      2.87865        -0.007544      0.000075      0.011008
      2.98353      5.25274     13.38628        -0.004641     -0.000026     -0.025713
     -2.17806      8.25430     13.37912        -0.004641      0.000026     -0.025713
     -2.17806      5.25274     13.37912        -0.004724      0.000108     -0.025340
     -2.17806      2.25117     13.37912        -0.004724     -0.000108     -0.025340
 -----------------------------------------------------------------------------------
    total drift:                               -0.000382     -0.000000     -0.022574
```

## Frequencies at the wave vectors that the supercell holds, in THz

(0.500, 0.000, 0.000): 2.08 2.08 2.37 2.37 2.62 2.62 2.77 2.77 3.64 3.64 3.93 3.93 4.70 4.70 5.12 5.12 5.30 5.30 5.69 5.69 6.02 6.02 6.26 6.26 6.56 6.56 7.36 7.36 7.74 7.74 8.47 8.47 9.24 9.24 9.90 9.90 10.29 10.29 10.47 10.47 11.22 11.22 11.40 11.40 11.58 11.58 11.87 11.87 12.11 12.11 12.67 12.67 13.39 13.39 14.14 14.14 14.52 14.52 14.79 14.79 15.01 15.01 15.85 15.85 18.26 18.26 18.70 18.70 19.70 19.70 20.22 20.22

(−0.250, 0.500, 0.000): 2.22 2.23 2.43 2.48 2.67 2.73 2.81 2.82 3.30 3.35 4.26 4.29 4.31 4.36 4.62 4.72 4.87 4.90 5.09 5.14 5.37 5.38 5.58 5.64 6.16 6.24 7.05 7.06 7.37 7.49 7.99 8.14 8.52 8.71 9.32 9.34 9.36 9.43 10.10 10.16 10.48 10.51 10.60 10.67 11.26 11.32 11.58 11.69 11.94 12.11 12.42 12.51 12.65 12.68 13.46 13.50 14.41 14.81 14.87 15.03 15.20 15.54 16.01 16.11 18.20 18.23 18.88 19.13 19.66 19.88 20.61 20.63

Further known sources of error: the phonons' missing dipole–dipole term.
